# A search for the easiest sulfiding for S24: TiMn2Se4O2

Its self-consistent runs, the preliminary ones and those for corrections included. Energies and band edges depend on the cutoff and k-points, and different programs and functionals share no zero
| Program | Functional | Cutoff (eV) | Cell | Å³/atom | k-points | Energy (eV) | Pressure (GPa) | Largest force (eV/Å) |
| --- | --- | --- | --- | --- | --- | --- | --- | --- |
| VASP | r2scan+rvv10 (spin) | 500 | Mn1Se2 | 23.133 | 12 | −46.33498 |  | 0.1024 |
| VASP | r2scan+rvv10 (spin) | 600 | Mn1Se2 | 21.075 | 24 | −46.42053 | 0.019 | 0.0090 |
| VASP | r2scan+rvv10 (spin) | 600 | Mn1Se2 | 21.016 | 24 | −46.42048 | 0.023 | 0.0014 |
| VASP | r2scan+rvv10 (spin) | 500 | Mn2Se4 | 21.016 | 86 | −92.72496 |  | 0.0471 |
| VASP | r2scan+rvv10 (spin) | 500 | Mn1Se2 | 21.016 | 69 | −46.42782 |  | 0.0381 |
| VASP | r2scan+rvv10 (spin) | 500 | Mn1Se2 | 21.016 | 56 | −46.43065 |  | 0.0241 |
| VASP | r2scan+rvv10 (spin) | 500 | Mn2Se4 | 21.016 | 27 | −92.81032 |  | 0.0787 |
| VASP | r2scan+rvv10 (spin) | 500 | Mn1Se2 | 21.016 | 54 | −46.43150 |  | 0.0243 |
| VASP | r2scan+rvv10 (spin) | 500 | Mn2Se4 | 21.016 | 92 | −92.70565 |  | 0.0326 |
| VASP | r2scan+rvv10 (spin) | 600 | Mn1Se2 | 21.016 | 238 | −46.43953 | 0.048 | 0.0214 |
| VASP | r2scan+rvv10 (spin) | 500 | Mn1Se2 | 23.133 | 44 | −46.38756 |  | 0.0525 |
| VASP | r2scan+rvv10 (spin) | 500 | Mn2Se4 | 23.133 | 78 | −92.66646 |  | 0.1412 |
| VASP | r2scan+rvv10 (spin) | 500 | Mn1Se2 | 23.133 | 58 | −46.38562 |  | 0.0495 |
| VASP | r2scan+rvv10 (spin) | 500 | Ti4O8 | 10.222 | 16 | −146.40333 |  | 0.0331 |
| VASP | r2scan+rvv10 | 600 | Ti4O8 | 10.145 | 12 | −146.45188 | 0.024 | 0.0082 |
| VASP | r2scan+rvv10 | 600 | Ti4O8 | 10.145 | 39 | −146.45347 | 0.033 | 0.0082 |
| VASP | r2scan+rvv10 (spin) | 500 | Ti2O4 | 10.403 | 15 | −73.14892 |  | 0.0108 |
| VASP | r2scan+rvv10 | 600 | Ti2O4 | 10.331 | 12 | −73.17050 | 0.100 | 0.0048 |
| VASP | r2scan+rvv10 | 600 | Ti2O4 | 10.331 | 42 | −73.17343 | 0.074 | 0.0068 |
| VASP | r2scan+rvv10 | 600 | S1H2 | 650.000 | 1 | −14.82476 | −0.001 | 0.0001 |
| VASP | r2scan+rvv10 | 600 | O1H2 | 650.000 | 1 | −15.06425 | −0.002 | 0.0013 |
| VASP | r2scan+rvv10 | 600 | O1H2 | 650.000 | 1 | −15.06427 | −0.002 | 0.0012 |
| VASP | r2scan+rvv10 (spin) | 500 | Ti3S6 | 21.595 | 6 | −105.08951 |  | 0.1158 |
| VASP | r2scan+rvv10 | 600 | Ti3S6 | 19.351 | 6 | −105.31157 | 0.060 | 0.0419 |
| VASP | r2scan+rvv10 | 600 | Ti3S6 | 19.285 | 7 | −105.28856 | −0.023 | 0.0019 |
| VASP | r2scan+rvv10 | 600 | Ti3S6 | 19.285 | 28 | −105.34746 | −0.009 | 0.0120 |
| VASP | r2scan+rvv10 (spin) | 500 | Ti6S12 | 19.285 | 17 | −210.60106 |  | 0.0163 |
| VASP | r2scan+rvv10 | 500 | Ti3S6 | 19.285 | 18 | −105.29979 |  | 0.0180 |
| VASP | r2scan+rvv10 | 500 | Ti3S6 | 19.285 | 16 | −105.27751 |  | 0.0067 |
| VASP | r2scan+rvv10 | 600 | Ti3S6 | 19.285 | 19 | −105.35068 | −0.033 | 0.0131 |
